# The filling of voids for S4: Zr2Si3Se9O

Its self-consistent runs, the preliminary ones and those for corrections included. Energies and band edges depend on the cutoff and k-points, and different programs and functionals share no zero
| Program | Functional | Cutoff (eV) | Cell | Å³/atom | k-points | Energy (eV) | Pressure (GPa) | Largest force (eV/Å) |
| --- | --- | --- | --- | --- | --- | --- | --- | --- |
| VASP | r2scan+rvv10 (spin) | 500 | Zr4Si6O2Se18 | 26.376 | 6 | −449.56162 |  | 0.0679 |
| VASP | r2scan+rvv10 | 600 | Zr4Si6O2Se18 | 26.400 | 6 | −449.65817 | −0.002 | 0.0125 |
| VASP | r2scan+rvv10 | 600 | Zr4Si6O2Se18 | 26.400 | 18 | −449.77908 | −0.041 | 0.0264 |
| VASP | r2scan+rvv10 (spin) | 500 | Zr4Si6O2Se18Ag1 | 25.532 | 5 | −467.56060 |  | 0.3454 |
| VASP | r2scan+rvv10 | 600 | Zr4Si6O2Se18Ag1 | 25.472 | 8 | −467.73582 | 0.014 | 0.0338 |
| VASP | r2scan+rvv10 (spin) | 500 | Zr4Si6O2Se18Ag1 | 25.663 | 5 | −467.46511 |  | 0.3876 |
| VASP | r2scan+rvv10 | 600 | Zr4Si6O2Se18Ag1 | 25.624 | 8 | −467.66388 | 0.001 | 0.0205 |
| VASP | r2scan+rvv10 (spin) | 500 | Zr4Si6O2Se18Ag1 | 25.472 | 5 | −467.62069 |  | 0.0692 |
| VASP | r2scan+rvv10 | 600 | Zr4Si6O2Se18Ag1 | 25.455 | 15 | −467.72653 | 0.010 | 0.0029 |
| VASP | r2scan+rvv10 (spin) | 500 | Zr4Si6O2Se18Ag1 | 25.455 | 18 | −467.60385 |  | 0.0230 |
| VASP | r2scan+rvv10 | 500 | Zr4Si6O2Se18Ag1 | 25.455 | 18 | −467.60378 |  | 0.0245 |
| VASP | r2scan+rvv10 | 600 | Zr4Si6O2Se18Ag1 | 25.451 | 38 | −467.71316 | −0.003 | 0.0062 |
| VASP | r2scan+rvv10 | 600 | Zr4Si6O2Se18Ag1 | 25.451 | 36 | −467.71416 | 0.015 | 0.0231 |
